# Thermoelectric transport: Cs2KZn6H12Au3N6O30, polymorph S22

The nominal charges in Cs2KZn6H12Au3N6O30 are Cs +1, K +1, Zn +2, H +1, Au +1, N +5 and O -2.

Seebeck coefficient from the bands alone at 300 K, by net doping, for S22 with a gap of 5.16 eV, in μV/K (VASP, r²SCAN without spin–orbit coupling; BoltzTraP2; ± is the largest change with a tenth of the k-points left out)
| State | Carriers | 10¹⁸ per cm³ | 10¹⁹ | 10²⁰ | 10¹⁹, with the rate following the density of states |
| --- | --- | --- | --- | --- | --- |
| S22 | holes (too heavy for band transport) | +632 | +434 ± 1 | +235 | +412 |

Flat bands
The electrons of S22 have a mass over 30, so a band's Seebeck coefficient doesn't apply to them.

No power factor or zT
Neither is given for holes and electrons, since their scattering wasn't calculated.
